# A search for the first reaction for S1: ZnSb12O19

Its self-consistent runs, the preliminary ones and those for corrections included. Energies and band edges depend on the cutoff and k-points, and different programs and functionals share no zero
| Program | Functional | Cutoff (eV) | Cell | Å³/atom | k-points | Energy (eV) | Pressure (GPa) | Largest force (eV/Å) |
| --- | --- | --- | --- | --- | --- | --- | --- | --- |
| VASP | r2scan+rvv10 (spin) | 500 | Sb8O12 | 16.799 | 8 | −300.57748 |  | 0.0782 |
| VASP | r2scan+rvv10 | 600 | Sb8O12 | 16.340 | 6 | −300.61836 | 0.065 | 0.0147 |
| VASP | r2scan+rvv10 | 600 | Sb8O12 | 16.340 | 18 | −300.62716 | 0.037 | 0.0147 |
| VASP | r2scan+rvv10 (spin) | 500 | Zn4Sb8O16 | 15.572 | 6 | −371.18231 |  | 0.1352 |
| VASP | r2scan+rvv10 | 600 | Zn4Sb8O16 | 15.247 | 5 | −371.21574 | −0.005 | 0.0056 |
| VASP | r2scan+rvv10 | 600 | Zn4Sb8O16 | 15.247 | 12 | −371.22190 | 0.154 | 0.0061 |
| VASP | r2scan+rvv10 (spin) | 500 | Sb8O12 | 18.829 | 3 | −300.31482 |  | 0.0093 |
| VASP | r2scan+rvv10 | 600 | Sb8O12 | 17.194 | 3 | −300.48117 | −0.010 | 0.0025 |
| VASP | r2scan+rvv10 | 600 | Sb8O12 | 17.194 | 8 | −300.53148 | −0.084 | 0.0152 |
| VASP | r2scan+rvv10 | 600 | O1H2 | 650.000 | 1 | −15.06425 | −0.002 | 0.0013 |
| VASP | r2scan+rvv10 | 600 | O1H2 | 650.000 | 1 | −15.06426 | −0.002 | 0.0012 |
| VASP | r2scan+rvv10 (spin) | 500 | H24O12 | 7.553 | 6 | −189.25167 |  | 0.1471 |
| VASP | r2scan+rvv10 | 600 | H24O12 | 7.623 | 6 | −189.36404 | 0.038 | 0.0119 |
| VASP | r2scan+rvv10 | 600 | H24O12 | 7.623 | 16 | −189.36406 | −0.232 | 0.0119 |
| VASP | r2scan+rvv10 (spin) | 500 | H24O12 | 7.799 | 6 | −189.14530 |  | 0.1302 |
| VASP | r2scan+rvv10 | 600 | H24O12 | 7.701 | 6 | −189.29033 | 0.054 | 0.0072 |
| VASP | r2scan+rvv10 | 600 | H24O12 | 7.701 | 18 | −189.29000 | −0.189 | 0.0077 |
| VASP | r2scan+rvv10 (spin) | 500 | H8O4 | 6.227 | 12 | −63.04217 |  | 0.1829 |
| VASP | r2scan+rvv10 | 600 | H8O4 | 6.064 | 12 | −63.09340 | 0.126 | 0.0226 |
| VASP | r2scan+rvv10 | 600 | H8O4 | 6.064 | 40 | −63.09294 | −0.169 | 0.0225 |
| VASP | r2scan+rvv10 (spin) | 500 | Sb4O8 | 12.907 | 13 | −166.10136 |  | 0.0462 |
| VASP | r2scan+rvv10 | 600 | Sb4O8 | 12.715 | 12 | −166.12668 | −0.070 | 0.0112 |
| VASP | r2scan+rvv10 | 600 | Sb4O8 | 12.715 | 42 | −166.12363 | −0.072 | 0.0110 |
| VASP | r2scan+rvv10 (spin) | 500 | Zn4H8O8 | 10.445 | 10 | −133.21659 |  | 0.1111 |
| VASP | r2scan+rvv10 | 600 | Zn4H8O8 | 10.278 | 8 | −133.26584 | 0.076 | 0.0080 |
| VASP | r2scan+rvv10 | 600 | Zn4H8O8 | 10.278 | 27 | −133.26684 | −0.099 | 0.0088 |
